# Searches of neighbouring compositions: TaVAu2O6

DFT here is VASP in r²SCAN+rVV10. “The potential” is a learned interatomic potential.

TaAuO4, as DFT relaxed it:
P21/m; a 3.868, b 6.673, c 6.080, α 90.0, β 106.9, γ 90.0
Ta 2e 0.564 0.750 0.564
Au 2b 0.500 0.500 0.000
O 4f 0.575 0.046 0.694
O 2e 0.947 0.250 0.419
O 2e 0.275 0.250 0.066
Ta has 7 O at 1.86–2.15 Å; Au has 4 O at 1.98–1.99 Å.

The relaxation of TaAuO4 on the coarser k-mesh, printed by the script:
step   energy/eV  volume/Å³  force/(eV/Å)  pressure/GPa  cycles
   1  -269.42172    150.024        0.4483         2.108       9
   2  -269.45353    150.205        0.1273         0.098      11
   3   -269.4548    150.322        0.0326         0.009      12
   4  -269.45498    150.126        0.0108        -0.013      12

VASP's OSZICAR for TaAuO4, on the final 6×4×4 k-mesh:
       N       E                     dE             d eps       ncg     rms          rms(c)
DAV:   1    -0.269610267357E+03   -0.26961E+03   -0.40699E+00  9454   0.247E+01    0.638E+01
DAV:   2    -0.269451221140E+03    0.15905E+00   -0.54401E-01 11256   0.122E+01    0.395E+01
DAV:   3    -0.269460195729E+03   -0.89746E-02   -0.75963E-02 12160   0.482E+00    0.259E+00
DAV:   4    -0.269456223928E+03    0.39718E-02   -0.11695E-02 11336   0.200E+00    0.696E-01
DAV:   5    -0.269456314940E+03   -0.91012E-04   -0.37615E-03 11632   0.624E-01    0.376E-01
DAV:   6    -0.269456425317E+03   -0.11038E-03   -0.74680E-04 10568   0.545E-01    0.142E-01
DAV:   7    -0.269456303681E+03    0.12164E-03   -0.18079E-04 11168   0.311E-01    0.177E-01
DAV:   8    -0.269456304916E+03   -0.12351E-05   -0.80618E-05  9896   0.737E-02    0.212E-02
DAV:   9    -0.269456305473E+03   -0.55634E-06   -0.23797E-06  5160   0.212E-02
   1 F= -.26945631E+03 E0= -.26945631E+03  d E =-.130682E-11

Ta2VAuO9, as DFT relaxed it:
C2; a 12.145, b 7.644, c 6.770, α 90.0, β 91.1, γ 90.0
Ta 4c 0.972 0.877 0.747
Ta 4c 0.023 0.377 0.259
V 4c 0.745 0.326 0.516
Au 4c 0.249 0.376 0.002
O 4c 0.099 0.895 0.553
O 4c 0.237 0.628 0.587
O 4c 0.303 0.318 0.743
O 4c 0.195 0.434 0.263
O 4c 0.951 0.124 0.756
O 4c 0.090 0.873 0.959
O 4c 0.100 0.346 0.553
O 4c 0.984 0.625 0.721
O 4c 0.090 0.376 0.962
Ta has 7 O at 1.91–2.20 Å; V has 4 O at 1.59–1.87 Å; Au has 4 O at 1.94–1.97 Å.
These counts stop at a tight bond cutoff, and leave out longer V–O bonds that the coordinates give.

The relaxation of Ta2VAuO9 on the coarser k-mesh, printed by the script:
step   energy/eV  volume/Å³  force/(eV/Å)  pressure/GPa  cycles
   1  -498.83687    315.315        0.4167         0.981      13
   2  -498.87414    312.723        0.1955        -0.198      15
   3   -498.8807    314.801        0.1744         0.154      13
   4  -498.90709    314.785        0.0553        -0.031      12
   5  -498.90837     314.14        0.0348         0.092      13
   6  -498.90877    314.188        0.0131         0.036      16

VASP's OSZICAR for Ta2VAuO9, on the final 4×4×4 k-mesh:
       N       E                     dE             d eps       ncg     rms          rms(c)
DAV:   1    -0.499499579043E+03   -0.49950E+03   -0.75524E+00 11856   0.293E+01    0.700E+01
DAV:   2    -0.499713408328E+03   -0.21383E+00   -0.19854E+00 12272   0.328E+01    0.464E+01
DAV:   3    -0.505858079411E+03   -0.61447E+01   -0.10479E+01 12216   0.856E+01    0.232E+01
DAV:   4    -0.499383029140E+03    0.64751E+01   -0.31022E+00 11856   0.309E+01    0.644E+00
DAV:   5    -0.498935737425E+03    0.44729E+00   -0.16859E+00 12608   0.138E+01    0.128E+00
DAV:   6    -0.498960004410E+03   -0.24267E-01   -0.13521E-01 12384   0.284E+00    0.126E+00
DAV:   7    -0.498944556619E+03    0.15448E-01   -0.16368E-02 12776   0.209E+00    0.709E-01
DAV:   8    -0.498943549767E+03    0.10069E-02   -0.72319E-03 13336   0.679E-01    0.522E-01
DAV:   9    -0.498943490293E+03    0.59474E-04   -0.13711E-03 12968   0.662E-01    0.297E-01
DAV:  10    -0.498943230526E+03    0.25977E-03   -0.87502E-04 12576   0.371E-01    0.998E-02
DAV:  11    -0.498943191589E+03    0.38937E-04   -0.18409E-04 11632   0.931E-02    0.721E-02
DAV:  12    -0.498943196684E+03   -0.50950E-05   -0.66284E-06  5704   0.319E-02
   1 F= -.49894320E+03 E0= -.49894320E+03  d E =-.789654E-59

V3AuO9, as DFT relaxed it:
Pc; a 5.941, b 8.236, c 7.001, α 90.0, β 104.1, γ 90.0
V 2a 0.086 0.454 0.663
V 2a 0.519 0.538 0.985
V 2a 0.470 0.061 0.020
Au 2a 0.890 0.003 0.362
O 2a 0.031 0.731 0.189
O 2a 0.161 0.541 0.914
O 2a 0.223 0.952 0.946
O 2a 0.573 0.723 0.958
O 2a 0.397 0.245 0.041
O 2a 0.555 0.961 0.273
O 2a 0.438 0.543 0.231
O 2a 0.805 0.542 0.573
O 2a 0.837 0.895 0.600
V has 3 O at 1.57–1.91 Å, not counting any longer bonds; Au has 4 O at 1.95–1.98 Å.
These counts stop at a tight bond cutoff, and leave out longer V–O bonds that the coordinates give.

The relaxation of V3AuO9 on the coarser k-mesh, printed by the script:
step   energy/eV  volume/Å³  force/(eV/Å)  pressure/GPa  cycles
   1  -349.53587    340.068        0.4403        -0.936      38
   2  -349.53855      333.3        0.4557        -0.478      13
   3  -349.57535    330.247        0.1414         0.483      12
   4    -349.579    332.339        0.0405         -0.03      15
   5  -349.57899    333.035        0.0453        -0.201      13
   6  -349.58073    332.261        0.0137        -0.014      14

VASP's OSZICAR for V3AuO9, on the final 4×4×3 k-mesh:
       N       E                     dE             d eps       ncg     rms          rms(c)
DAV:   1     0.676468924270E+04    0.67647E+04   -0.10456E+05 12976   0.222E+03
DAV:   2     0.117362623349E+04   -0.55911E+04   -0.53613E+04 15496   0.126E+03
DAV:   3    -0.193703151152E+03   -0.13673E+04   -0.12665E+04 22168   0.774E+02
DAV:   4    -0.474132971317E+03   -0.28043E+03   -0.26107E+03 23040   0.412E+02
DAV:   5    -0.526825403572E+03   -0.52692E+02   -0.51035E+02 23040   0.202E+02
DAV:   6    -0.538285807105E+03   -0.11460E+02   -0.11205E+02 23040   0.982E+01    0.788E+01
DAV:   7    -0.358279463108E+03    0.18001E+03   -0.10579E+02 20928   0.134E+02    0.457E+01
DAV:   8    -0.364371283602E+03   -0.60918E+01   -0.16523E+02 21760   0.126E+02    0.579E+01
DAV:   9    -0.365454504420E+03   -0.10832E+01   -0.31759E+01 21112   0.661E+01    0.517E+01
DAV:  10    -0.359622400331E+03    0.58321E+01   -0.29583E+00 23040   0.199E+01    0.446E+01
DAV:  11    -0.358958307620E+03    0.66409E+00   -0.10470E+00 22424   0.105E+01    0.414E+01
DAV:  12    -0.351831742275E+03    0.71266E+01   -0.61715E+00 21600   0.435E+01    0.249E+01
DAV:  13    -0.349872363869E+03    0.19594E+01   -0.23898E+00 22928   0.174E+01    0.237E+01
DAV:  14    -0.349442934988E+03    0.42943E+00   -0.99848E-01 21872   0.124E+01    0.241E+01
DAV:  15    -0.349536020226E+03   -0.93085E-01   -0.20454E-01 23008   0.469E+00    0.238E+01
DAV:  16    -0.349761755847E+03   -0.22574E+00   -0.29817E-01 22256   0.625E+00    0.186E+01
DAV:  17    -0.349732485273E+03    0.29271E-01   -0.21367E-01 22664   0.599E+00    0.147E+01
DAV:  18    -0.349676972364E+03    0.55513E-01   -0.75307E-02 22880   0.386E+00    0.136E+01
DAV:  19    -0.349629869889E+03    0.47102E-01   -0.77582E-02 21888   0.365E+00    0.104E+01
DAV:  20    -0.349599344381E+03    0.30526E-01   -0.71380E-02 22312   0.314E+00    0.627E+00
DAV:  21    -0.349587709395E+03    0.11635E-01   -0.49592E-02 22328   0.325E+00    0.226E+00
DAV:  22    -0.349585886732E+03    0.18227E-02   -0.38348E-02 22480   0.173E+00    0.114E+00
DAV:  23    -0.349585083374E+03    0.80336E-03   -0.39730E-03 22984   0.680E-01    0.124E+00
DAV:  24    -0.349585178985E+03   -0.95611E-04   -0.48859E-04 20080   0.191E-01    0.128E+00
DAV:  25    -0.349584711592E+03    0.46739E-03   -0.52882E-05 12432   0.117E-01    0.139E+00
DAV:  26    -0.349588819023E+03   -0.41074E-02   -0.98309E-04 20880   0.536E-01    0.101E+00
DAV:  27    -0.349583532803E+03    0.52862E-02   -0.95449E-04 21248   0.790E-01    0.116E+00
DAV:  28    -0.349577412344E+03    0.61205E-02   -0.11803E-02 22424   0.175E+00    0.183E+00
DAV:  29    -0.349578918062E+03   -0.15057E-02   -0.67996E-03 21552   0.505E-01    0.135E+00
DAV:  30    -0.349579051184E+03   -0.13312E-03   -0.47627E-04 22568   0.180E-01    0.127E+00
DAV:  31    -0.349578723014E+03    0.32817E-03   -0.12482E-04 16376   0.195E-01    0.131E+00
DAV:  32    -0.349578769023E+03   -0.46009E-04   -0.35215E-04 21312   0.151E-01    0.108E+00
DAV:  33    -0.349578824262E+03   -0.55239E-04   -0.37957E-05 12552   0.852E-02    0.976E-01
DAV:  34    -0.349578868092E+03   -0.43831E-04   -0.19756E-05 11120   0.777E-02    0.908E-01
DAV:  35    -0.349578976385E+03   -0.10829E-03   -0.62631E-05 14192   0.705E-02    0.633E-01
DAV:  36    -0.349578942843E+03    0.33542E-04   -0.36673E-05 11448   0.796E-02    0.542E-01
DAV:  37    -0.349578888479E+03    0.54364E-04   -0.55720E-06  7848   0.609E-02    0.543E-01
DAV:  38    -0.349578783121E+03    0.10536E-03   -0.11960E-05  8240   0.104E-01    0.563E-01
DAV:  39    -0.349578726743E+03    0.56378E-04   -0.17997E-04 15824   0.872E-02    0.570E-01
DAV:  40    -0.349578699356E+03    0.27386E-04   -0.49561E-05 11040   0.770E-02    0.521E-01
DAV:  41    -0.349578678841E+03    0.20516E-04   -0.41445E-05 12080   0.617E-02    0.483E-01
DAV:  42    -0.349578657610E+03    0.21230E-04   -0.81577E-06  7408   0.649E-02    0.432E-01
DAV:  43    -0.349578616342E+03    0.41268E-04   -0.35519E-05 10088   0.813E-02    0.385E-01
DAV:  44    -0.349578613394E+03    0.29481E-05   -0.11886E-04 15624   0.519E-02    0.387E-01
DAV:  45    -0.349578611451E+03    0.19438E-05   -0.79115E-06  8576   0.349E-02
   1 F= -.34957861E+03 E0= -.34957861E+03  d E =-.275592E-27  mag=     0.0002

Ta3AuO9, as DFT relaxed it:
P2/m; a 9.308, b 3.805, c 9.827, α 90.0, β 99.1, γ 90.0
Ta 2m 0.669 0.000 0.862
Ta 2m 0.257 0.000 0.764
Ta 2m 0.141 0.000 0.417
Au 1g 0.500 0.000 0.500
Au 1a 0.000 0.000 0.000
O 2m 0.197 0.000 0.951
O 2n 0.340 0.500 0.110
O 2m 0.456 0.000 0.838
O 2n 0.224 0.500 0.765
O 2m 0.122 0.000 0.189
O 2m 0.345 0.000 0.339
O 2m 0.682 0.000 0.424
O 2n 0.848 0.500 0.596
O 2m 0.925 0.000 0.390
Ta has 6 or 7 O at 1.88–2.22 Å; Au has 4 O at 1.95–2.02 Å.

The relaxation of Ta3AuO9 on the coarser k-mesh, printed by the script:
step   energy/eV  volume/Å³  force/(eV/Å)  pressure/GPa  cycles
   1  -572.45124    341.428        0.2312         1.591      11
   2  -572.47236    343.208         0.069        -0.039      12
   3   -572.4744    343.575        0.0324        -0.109      12

VASP's OSZICAR for Ta3AuO9, on the final 6×3×3 k-mesh:
       N       E                     dE             d eps       ncg     rms          rms(c)
DAV:   1    -0.572836857282E+03   -0.57284E+03   -0.89267E+00  8936   0.160E+01    0.106E+02
DAV:   2    -0.572450932886E+03    0.38592E+00   -0.13080E+00 10344   0.809E+00    0.608E+01
DAV:   3    -0.572467274720E+03   -0.16342E-01   -0.29766E-01 10688   0.625E+00    0.810E+00
DAV:   4    -0.572452835268E+03    0.14439E-01   -0.77126E-02 10408   0.284E+00    0.124E+00
DAV:   5    -0.572452645554E+03    0.18971E-03   -0.19486E-02 10680   0.101E+00    0.103E+00
DAV:   6    -0.572452965744E+03   -0.32019E-03   -0.32201E-03 10256   0.573E-01    0.319E-01
DAV:   7    -0.572452651748E+03    0.31400E-03   -0.54960E-04  9680   0.307E-01    0.921E-02
DAV:   8    -0.572452653465E+03   -0.17174E-05   -0.31023E-04  9328   0.992E-02    0.441E-02
DAV:   9    -0.572452653053E+03    0.41189E-06   -0.88714E-06  4832   0.371E-02
   1 F= -.57245265E+03 E0= -.57245265E+03  d E =-.184085E-12

Ta2O5, as DFT relaxed it:
C2/c; a 12.797, b 4.845, c 5.511, α 90.0, β 104.3, γ 90.0
Ta 8f 0.140 0.246 0.764
O 8f 0.295 0.427 0.872
O 4e 0.000 0.903 0.250
O 8f 0.391 0.942 0.031
Ta has 6 O at 1.84–2.14 Å.

The relaxation of Ta2O5 on the coarser k-mesh, printed by the script:
step   energy/eV  volume/Å³  force/(eV/Å)  pressure/GPa  cycles
   1  -304.37707    167.704        0.1589        -0.844       7
   2  -304.39334    165.402        0.0249        -0.027      10
   3  -304.39358    165.517         0.003         0.084      11

VASP's OSZICAR for Ta2O5, on the final 5×5×4 k-mesh:
       N       E                     dE             d eps       ncg     rms          rms(c)
DAV:   1    -0.304463486441E+03   -0.30446E+03   -0.48185E+00 10052   0.172E+01    0.823E+01
DAV:   2    -0.304393637651E+03    0.69849E-01   -0.28850E-01 11668   0.474E+00    0.505E+01
DAV:   3    -0.304398763312E+03   -0.51257E-02   -0.45127E-02 11772   0.228E+00    0.339E+00
DAV:   4    -0.304395357745E+03    0.34056E-02   -0.80380E-03 12052   0.894E-01    0.570E-01
DAV:   5    -0.304395492848E+03   -0.13510E-03   -0.16869E-03 11236   0.251E-01    0.229E-01
DAV:   6    -0.304395464659E+03    0.28189E-04   -0.14611E-04 10708   0.149E-01    0.747E-02
DAV:   7    -0.304395463802E+03    0.85666E-06   -0.19774E-05  7593   0.393E-02
   1 F= -.30439546E+03 E0= -.30439546E+03  d E =-.328653E-15

V2O5, as DFT relaxed it:
Pmmn (origin choice 1); a 3.535, b 11.566, c 4.216, α 90.0, β 90.0, γ 90.0
V 4e 0.000 0.148 0.889
O 2a 0.000 0.000 0.994
O 4e 0.000 0.147 0.514
O 4e 0.500 0.181 0.997
V has 4 O at 1.58–1.87 Å.
These counts stop at a tight bond cutoff, and leave out longer V–O bonds that the coordinates give.

The relaxation of V2O5 on the coarser k-mesh, printed by the script:
step   energy/eV  volume/Å³  force/(eV/Å)  pressure/GPa  cycles
   1  -155.85503    175.729        0.9727        -3.795      15
   2  -155.86744    172.226        0.9131        -2.749      12
   3  -155.90783     172.54        0.1342        -0.493      11
   4   -155.9095    172.881        0.0607         0.057      11
   5  -155.90987    172.377        0.0051         0.055      11

VASP's OSZICAR for V2O5, on the final 7×6×2 k-mesh:
       N       E                     dE             d eps       ncg     rms          rms(c)
DAV:   1    -0.158293320621E+03   -0.15829E+03   -0.44968E+00  8780   0.592E+01    0.116E+01
DAV:   2    -0.159084954374E+03   -0.79163E+00   -0.77869E+00  9096   0.842E+01    0.171E+01
DAV:   3    -0.155965302990E+03    0.31197E+01   -0.21821E+00  8944   0.608E+01    0.175E+00
DAV:   4    -0.155945414629E+03    0.19888E-01   -0.48983E-01  8976   0.554E+00    0.153E+00
DAV:   5    -0.155911216291E+03    0.34198E-01   -0.35979E-02  9376   0.473E+00    0.421E-01
DAV:   6    -0.155918951176E+03   -0.77349E-02   -0.24174E-02  9376   0.313E+00    0.796E-01
DAV:   7    -0.155912242016E+03    0.67092E-02   -0.54969E-03  9200   0.227E+00    0.275E-01
DAV:   8    -0.155912257833E+03   -0.15816E-04   -0.10601E-03  8968   0.288E-01    0.193E-01
DAV:   9    -0.155912002746E+03    0.25509E-03   -0.26184E-04  8952   0.332E-01    0.113E-01
DAV:  10    -0.155911957959E+03    0.44787E-04   -0.56697E-05  8016   0.788E-02    0.893E-02
DAV:  11    -0.155911885441E+03    0.72518E-04   -0.10353E-04  8692   0.197E-01    0.266E-02
DAV:  12    -0.155911882154E+03    0.32869E-05   -0.13559E-05  5040   0.464E-02
   1 F= -.15591188E+03 E0= -.15591188E+03  d E =-.622957E-29

The lowest states of the two searches for TaAuO4, in the potential:
group  atoms  Å³/atom  meV/atom
P21/m     12    12.50       0.0
P-1       24    12.35      33.4
P-1       24    12.31      34.4
P21/m     24    12.46      42.0
C2/m      12    12.73      63.4
Cmce      24    12.49      64.5
Cmce      24    12.48      64.5
P-1       12    12.24      67.5
P-1       12    12.24      67.5
P21/m     24    13.41      70.2
P-1       24    12.25      70.8
P-1       12    12.52      75.9

The lowest of them:
P21/m; a 3.886, b 6.638, c 6.061, α 90.0, β 106.4, γ 90.0
Ta 2e 0.579 0.250 0.566
Au 2b 0.500 0.000 0.000
O 4f 0.570 0.546 0.694
O 2e 0.946 0.750 0.421
O 2e 0.278 0.750 0.066
Ta has 7 O at 1.83–2.14 Å; Au has 4 O at 1.96–1.97 Å.

The lowest states of the two searches for Ta3AuO9, in the potential:
group  atoms  Å³/atom  meV/atom
P2/m      26    13.13       0.0
P2/m      26    12.97       5.2
Pm        13    12.93       8.7
Cc        26    11.70      26.0
Cc        26    11.70      26.0
P1        13    11.73      26.4
P1        13    11.73      26.4
P1        52    12.46      27.0
C2/c      26    11.02      33.3
P1        26    12.32      39.5
C2        26    11.85      39.9
P1        26    12.30      40.4

The lowest of them:
P2/m; a 9.278, b 3.802, c 9.809, α 90.0, β 99.3, γ 90.0
Ta 2m 0.670 0.000 0.861
Ta 2m 0.258 0.000 0.764
Ta 2m 0.142 0.000 0.417
Au 1g 0.500 0.000 0.500
Au 1a 0.000 0.000 0.000
O 2m 0.197 0.000 0.952
O 2n 0.339 0.500 0.112
O 2m 0.456 0.000 0.840
O 2n 0.226 0.500 0.765
O 2m 0.121 0.000 0.189
O 2m 0.345 0.000 0.339
O 2m 0.680 0.000 0.424
O 2n 0.848 0.500 0.594
O 2m 0.925 0.000 0.390
Ta has 6 or 7 O at 1.87–2.21 Å; Au has 4 O at 1.94–2.01 Å.

The lowest states of the two searches for TaAu3O7, in the potential:
group  atoms  Å³/atom  meV/atom
P-1       22    12.82       0.0
P-1       22    13.32       1.0
P-1       22    13.32       1.0
P21/m     22    13.32       8.3
P21       22    13.38      13.8
P1        22    12.77      19.1
P1        22    13.37      20.4
P-1       22    12.69      20.5
P-1       22    13.27      23.1
P21       22    13.62      23.6
P21       22    13.53      29.7
P-1       22    13.29      31.0

The lowest of them:
P-1; a 3.820, b 6.649, c 11.359, α 85.0, β 87.2, γ 78.9
Ta 2i 0.237 0.749 0.268
Au 1a 0.000 0.000 0.000
Au 2i 0.939 0.698 0.772
Au 1e 0.500 0.500 0.000
Au 1g 0.000 0.500 0.500
Au 1b 0.000 0.000 0.500
O 2i 0.244 0.732 0.457
O 2i 0.322 0.912 0.129
O 2i 0.780 0.244 0.089
O 2i 0.170 0.550 0.138
O 2i 0.727 0.713 0.289
O 2i 0.713 0.581 0.649
O 2i 0.986 0.960 0.676
Ta has 6 O at 1.86–2.14 Å, not counting longer bonds; Au has 4 O at 1.93–2.06 Å.

The lowest states of the two searches for Ta2Au4O11, in the potential:
group  atoms  Å³/atom  meV/atom
P-1       17    13.36       0.0
P1        34    13.39      18.3
P-1       34    13.32      25.5
P-1       17    13.40      25.8
P1        34    13.44      29.2
P1        34    13.31      29.4
Cm        17    12.94      68.0
P-1       17    12.28      68.8
Cm        17    13.73      74.7
P-1       17    12.72      76.2
P1        17    13.44      83.6
P1        34    12.35      84.0

The lowest of them:
P-1; a 3.841, b 6.926, c 9.066, α 103.9, β 92.9, γ 102.6
Ta 2i 0.625 0.186 0.197
Au 1f 0.500 0.000 0.500
Au 1h 0.500 0.500 0.500
Au 2i 0.436 0.367 0.840
O 2i 0.505 0.091 0.728
O 1d 0.500 0.000 0.000
O 2i 0.120 0.207 0.214
O 2i 0.679 0.251 0.440
O 2i 0.242 0.472 0.680
O 2i 0.347 0.628 0.952
Ta has 6 O at 1.87–2.15 Å, not counting longer bonds; Au has 4 O at 1.94–2.02 Å.

The lowest states of the two searches for Ta4Au2O13, in the potential:
group  atoms  Å³/atom  meV/atom
C2/m      19    13.71       0.0
C2/m      19    13.70       0.0
C2/m      38    13.23      21.9
P1        19    11.95      22.0
C2        19    13.85      24.8
C2        19    13.85      24.8
P1        19    13.78      28.9
Cm        38    12.96      31.7
Pm        38    13.56      36.2
C2/m      19    12.85      38.9
P-1       19    14.10      40.0
P-1       19    14.10      40.0

The lowest of them:
C2/m; a 10.145, b 6.444, c 9.312, α 90.0, β 121.2, γ 90.0
Ta 4i 0.072 0.000 0.232
Ta 4i 0.269 0.000 0.711
Au 4i 0.603 0.000 0.749
O 2a 0.000 0.000 0.000
O 8j 0.038 0.318 0.227
O 8j 0.759 0.685 0.277
O 4i 0.132 0.000 0.795
O 4i 0.163 0.000 0.485
Ta has 6 or 7 O at 1.80–2.09 Å; Au has 4 O at 1.95 Å.

The lowest states of the two searches for Ta2Au2O7, in the potential:
group  atoms  Å³/atom  meV/atom
P21/m     44    13.51       0.0
P21/m     22    13.47       3.2
P21/m     22    13.47       3.2
Pmmn      44    13.81      15.5
Pm        44    13.92      21.5
P21/m     44    13.40      24.0
Pm        44    13.20      24.9
Pm        44    13.20      24.9
Cm        22    13.17      25.3
Pm        44    13.55      28.4
Pm        44    13.42      33.4
P21/m     44    12.77      33.7

The lowest of them:
P21/m; a 6.203, b 6.480, c 15.033, α 90.0, β 100.2, γ 90.0
Ta 2e 0.919 0.750 0.367
Ta 2e 0.136 0.750 0.616
Ta 2e 0.582 0.250 0.140
Ta 2e 0.314 0.250 0.889
Au 4f 0.393 0.999 0.378
Au 4f 0.134 0.500 0.125
O 2e 0.904 0.250 0.511
O 2e 0.429 0.250 0.012
O 2e 0.267 0.250 0.183
O 4f 0.812 0.452 0.112
O 4f 0.287 0.039 0.608
O 4f 0.928 0.962 0.640
O 4f 0.456 0.548 0.140
O 2e 0.690 0.250 0.264
O 2e 0.854 0.750 0.240
O 2e 0.001 0.750 0.067
Ta has 6 or 7 O at 1.86–2.17 Å; Au has 2 or 4 O at 1.95–2.00 Å.

The lowest states of the two searches for V2Au2O7, in the potential:
group  atoms  Å³/atom  meV/atom
P-1       22    11.68       0.0
P-1       22    11.68       0.0
P-1       22    15.09       5.6
P-1       22    15.08       5.6
P1        44    13.23       7.6
P-1       22    13.21      13.9
P-1       22    13.12      13.9
P-1       11    15.07      13.9
Pc        44    13.24      14.1
P-1       22    14.37      20.2
C2/c      22    15.22      26.9
P-1       22    12.21      27.0

The lowest of them:
P-1; a 6.013, b 6.696, c 6.884, α 69.5, β 88.6, γ 82.1
V 2i 0.260 0.230 0.774
V 2i 0.275 0.710 0.457
Au 2i 0.300 0.661 0.978
Au 2i 0.732 0.709 0.750
O 2i 0.223 0.577 0.733
O 2i 0.624 0.635 0.515
O 2i 0.186 0.204 0.022
O 2i 0.578 0.252 0.807
O 2i 0.977 0.305 0.649
O 2i 0.303 0.976 0.786
O 2i 0.742 0.036 0.564
V has 4 O at 1.64–1.97 Å; Au has 3 O at 1.95–2.13 Å; Au–Au contacts of 2.56 Å.
These counts stop at a tight bond cutoff, and leave out longer V–O bonds that the coordinates give.

The lowest states of the two searches for V3AuO9, in the potential:
group  atoms  Å³/atom  meV/atom
Pc        26    13.08       0.0
P-1       26    12.39       5.6
P1        13    12.95       6.1
P21       26    13.06       6.4
P1        26    12.08       8.0
P21       26    13.70       8.7
P-1       26    13.05       9.0
P-1       26    13.05       9.0
P-1       52    13.03       9.0
P-1       52    13.03       9.0
P-1       26    13.03       9.2
P-1       26    13.04       9.2

The lowest of them:
Pc; a 5.922, b 8.452, c 7.005, α 90.0, β 104.1, γ 90.0
V 2a 0.911 0.454 0.336
V 2a 0.481 0.540 0.018
V 2a 0.531 0.062 0.978
Au 2a 0.112 0.002 0.637
O 2a 0.967 0.726 0.811
O 2a 0.835 0.540 0.086
O 2a 0.779 0.954 0.053
O 2a 0.425 0.721 0.045
O 2a 0.608 0.240 0.958
O 2a 0.446 0.962 0.725
O 2a 0.560 0.542 0.770
O 2a 0.194 0.540 0.428
O 2a 0.164 0.898 0.399
V has 2 or 3 O at 1.58–1.85 Å; Au has 4 O at 1.95–1.98 Å.
These counts stop at a tight bond cutoff, and leave out longer V–O bonds that the coordinates give.

The lowest states of the two searches for Ta2VAuO9, in the potential:
group  atoms  Å³/atom  meV/atom
C2        26    12.13       0.0
P1        26    12.13       0.5
P21       26    12.26       6.2
P1        26    12.26       6.7
P1        26    12.02      30.7
P1        26    12.66      36.3
P-1       26    13.49      46.1
P-1       26    13.13      48.6
P1        26    13.12      49.2
P1        26    13.95      60.3
P1        26    12.33      62.0
P1        26    13.65      62.2

The lowest of them:
C2; a 12.096, b 7.708, c 6.765, α 90.0, β 91.1, γ 90.0
Ta 4c 0.971 0.885 0.747
Ta 4c 0.024 0.386 0.258
V 4c 0.746 0.323 0.515
Au 4c 0.249 0.375 0.002
O 4c 0.099 0.890 0.553
O 4c 0.240 0.626 0.584
O 4c 0.304 0.319 0.744
O 4c 0.196 0.431 0.262
O 4c 0.954 0.123 0.752
O 4c 0.091 0.875 0.959
O 4c 0.100 0.349 0.551
O 4c 0.986 0.624 0.727
O 4c 0.090 0.370 0.964
Ta has 7 O at 1.84–2.19 Å; V has 4 O at 1.59–1.87 Å; Au has 4 O at 1.93–1.95 Å.
These counts stop at a tight bond cutoff, and leave out longer V–O bonds that the coordinates give.

The lowest states of the two searches for TaV2AuO9, in the potential:
group  atoms  Å³/atom  meV/atom
P4        13    13.27       0.0
P2        26    13.24       8.1
P2        13    13.19       8.7
P1        13    12.83       9.6
P1        13    12.83       9.6
Cm        13    14.42      11.5
Cc        26    10.98      11.7
P1        26    12.58      18.3
P1        26    12.58      20.5
P1        52    12.05      23.1
P1        52    12.14      23.4
P1        52    12.15      26.4

The lowest of them:
P4; a 6.541, b 6.541, c 4.031, α 90.0, β 90.0, γ 90.0
Ta 1b 0.500 0.500 0.550
V 2c 0.000 0.500 0.239
Au 1a 0.000 0.000 0.016
O 4d 0.438 0.795 0.482
O 4d 0.938 0.292 0.000
O 1b 0.500 0.500 0.996
Ta has 5 O at 1.80–1.99 Å, not counting any longer bonds; V has 4 O at 1.71 Å; Au has 4 O at 1.96 Å.
These counts stop at a tight bond cutoff, and leave out longer Ta–O bonds that the coordinates give.

The lowest states of the two searches for TaV2AuO8, in the potential:
group  atoms  Å³/atom  meV/atom
P2/c      24    12.04       0.0
P2/c      24    12.04       0.0
P-1       24    12.27       6.5
C2        24    12.33       7.2
P2        24    12.20      13.4
P1        24    12.48      14.3
P-1       24    12.88      15.6
Pnc2      24    11.41      16.3
P-1       24    12.12      20.0
Pc        24    11.43      22.3
P-1       12    14.90      24.8
C2/m      12    14.96      24.9

The lowest of them:
P2/c; a 10.588, b 5.618, c 4.890, α 90.0, β 96.5, γ 90.0
Ta 2e 0.000 0.314 0.750
V 4g 0.230 0.180 0.309
Au 2f 0.500 0.132 0.750
O 4g 0.100 0.384 0.441
O 4g 0.116 0.121 0.963
O 4g 0.310 0.102 0.639
O 4g 0.323 0.628 0.707
Ta has 6 O at 1.87–2.16 Å; V has 2 O at 1.58–1.80 Å, not counting any longer bonds; Au has 2 O at 2.03 Å.
These counts stop at a tight bond cutoff, and leave out longer V–O bonds that the coordinates give.

The lowest states of the two searches for Ta2VAuO8, in the potential:
group  atoms  Å³/atom  meV/atom
Pc        24    12.04       0.0
Pc        24    11.99       0.5
Pc        24    12.10       1.6
P2        24    11.99       1.7
P21       24    12.05       2.5
P1        48    13.66       2.7
Cc        24    13.35       4.8
Cc        24    13.19       4.9
P1        48    13.15       5.4
P1        48    13.14       6.0
P1        24    13.13       7.3
Cc        24    13.39       8.1

The lowest of them:
Pc; a 11.262, b 4.596, c 5.582, α 90.0, β 90.0, γ 90.0
Ta 2a 0.991 0.744 0.814
Ta 2a 0.242 0.764 0.493
V 2a 0.758 0.249 0.968
Au 2a 0.504 0.729 0.000
O 2a 0.279 0.490 0.741
O 2a 0.846 0.477 0.263
O 2a 0.371 0.988 0.502
O 2a 0.066 0.475 0.022
O 2a 0.925 0.970 0.520
O 2a 0.723 0.017 0.745
O 2a 0.142 0.028 0.265
O 2a 0.638 0.450 0.995
Ta has 5 or 6 O at 1.79–2.12 Å, not counting any longer bonds; V has 3 O at 1.65–1.97 Å, not counting any longer bonds; Au has 2 O at 1.98 Å.
These counts stop at a tight bond cutoff, and leave out longer Ta–O and V–O bonds that the coordinates give.
